# Local structure and the atoms' vibrations: Sc3Si2As3F32, polymorph S6

The nominal charges in Sc3Si2As3F32 are Sc +3, Si +4, As +5 and F -1.

Local structure and the atoms' vibrations of polymorph S6: near contacts, from the learned potential's harmonic phonons
| Pair | Contacts in the primitive cell | Mean length (Å) | Static variance (Å²) | Thermal σ² at 20 K (Å²) | At 300 K | Range of lengths (Å) | Range of σ² at 300 K |
| --- | --- | --- | --- | --- | --- | --- | --- |
| Si–F | 8 | 1.554 | 0.0001 | 0.0015 | 0.0016 | 1.543 to 1.580 | 0.0015 to 0.0018 |
| Sc–F from 1.99 Å | 20 | 2.082 | 0.0131 | 0.0033 | 0.0063 | 1.985 to 2.374 | 0.0034 to 0.0186 |
| Sc–F from 2.60 Å | 1 | 2.600 | 0.0000 | 0.0096 | 0.0578 | 2.600 to 2.600 | 0.0578 to 0.0578 |
| As–F | 18 | 1.732 | 0.0046 | 0.0018 | 0.0021 | 1.670 to 1.867 | 0.0015 to 0.0036 |

The atoms' vibrations in S6, where β is the reduced partition function ratio for a nominal isotope one unit heavier than the element's mean mass
| Element | Kinetic energy at 300 K (meV) | Mean force constant (N/m) | 1000 ln β per mass unit at 300 K | At 600 K |
| --- | --- | --- | --- | --- |
| F | 50.63 | 207 | 22.92 | 6.37 |
| Si | 70.59 | 942 | 42.31 | 12.88 |
| Sc | 46.65 | 302 | 6.63 | 1.75 |
| As | 51.90 | 909 | 6.68 | 1.87 |

Limits and warnings
The motion is harmonic, so the peaks are symmetric. These values have no error bar of their own.
With the force constants interpolated between the supercell's own wave vectors, S6 has imaginary modes down to 0.41i THz, which are left out of any sum that meets them. At q = (−1/6, −1/12, −1/12) in the conventional cell's reciprocal axes, interpolation gives 0.41i THz, and a supercell that holds that wave vector gives 0.30 THz. So that mode is an artefact of the interpolation. False softness tends to overstate the atoms' thermal motion, and makes other values that hang on the lowest modes less sure.
In S6 43% of the rms force at 100 K isn't harmonic, so its values at that temperature and above are rough.
No separate long-range electric term is added to the phonons, so the splitting of longitudinal from transverse optical modes is missing at Γ and rough near it.

Wall time and hardware
The phonons, the pair distributions and the neutron spectra together, in the learned potential, for S6 (40 atoms in the cell): 77 s on one H100 and 20 CPU cores, both shared with up to five other calculations.
